# Self-consistent phonons for F1-1: CsAlSnAs2

Its self-consistent runs, the preliminary ones and those for corrections included. Energies and band edges depend on the cutoff and k-points, and different programs and functionals share no zero. A gap that is reported also takes in k-points off these meshes
| Program | Functional | Cutoff (eV) | Cell | Å³/atom | k-points | Energy (eV) | Band edges on its mesh (eV) | Pressure (GPa) | Largest force (eV/Å) |
| --- | --- | --- | --- | --- | --- | --- | --- | --- | --- |
| Our DFT code | r2scan+rvv10 | 500 | Cs4Al4Sn4As8 | 30.432 | 9 | −87959.02618 | 6.9259 7.9231 | −0.066 | 0.0405 |
| Our DFT code | r2scan+rvv10 | 500 | Cs4Al4Sn4As8 | 30.378 | 14 | −87959.05332 | 6.9328 7.9698 | 0.004 | 0.0040 |
| Our DFT code | r2scan+rvv10 | 500 | Cs4Al4Sn4As8 | 30.378 | 20 | −87959.05334 | 6.9328 7.9698 | 0.004 | 0.0042 |
| Our DFT code | r2scan+rvv10 | 500 | Cs4Al4Sn4As8 | 30.378 | 9 | −87959.07508 | 6.8396 8.3343 | −0.001 | 0.0100 |
| Our DFT code | r2scan+rvv10 | 500 | Cs12Al12Sn12As24 | 30.887 | 3 | −263874.04220 | 6.6716 8.0686 | −0.011 | 1.4517 |
| Our DFT code | r2scan+rvv10 | 500 | Cs12Al12Sn12As24 | 30.887 | 3 | −263874.39737 | 6.8326 8.0593 | −0.367 | 1.5104 |
| Our DFT code | r2scan+rvv10 | 500 | Cs12Al12Sn12As24 | 30.887 | 3 | −263874.95435 | 6.6869 8.1063 | −0.192 | 1.2088 |
| Our DFT code | r2scan+rvv10 | 500 | Cs12Al12Sn12As24 | 30.887 | 3 | −263874.04303 | 6.8000 8.0914 | 0.305 | 2.4996 |
| Our DFT code | r2scan+rvv10 | 500 | Cs12Al12Sn12As24 | 30.887 | 3 | −263874.56252 | 6.6597 8.0879 | −0.275 | 1.5599 |
| Our DFT code | r2scan+rvv10 | 500 | Cs12Al12Sn12As24 | 30.887 | 3 | −263874.20479 | 6.7766 7.9659 | −0.124 | 2.2604 |
| Our DFT code | r2scan+rvv10 | 500 | Cs12Al12Sn12As24 | 30.887 | 3 | −263874.71332 | 6.7506 8.0938 | −0.394 | 1.4696 |
| Our DFT code | r2scan+rvv10 | 500 | Cs12Al12Sn12As24 | 30.887 | 3 | −263874.92660 | 6.7460 8.0449 | −0.309 | 1.3856 |
| Our DFT code | r2scan+rvv10 | 500 | Cs12Al12Sn12As24 | 30.887 | 3 | −263874.68217 | 6.7114 8.0927 | 0.006 | 1.4446 |
| Our DFT code | r2scan+rvv10 | 500 | Cs12Al12Sn12As24 | 30.887 | 3 | −263874.00802 | 6.7184 8.0241 | 0.005 | 1.7533 |
| Our DFT code | r2scan+rvv10 | 500 | Cs12Al12Sn12As24 | 30.887 | 3 | −263874.14514 | 6.6623 7.9706 | −0.254 | 1.6083 |
| Our DFT code | r2scan+rvv10 | 500 | Cs12Al12Sn12As24 | 30.887 | 3 | −263874.42497 | 6.7827 8.0717 | −0.238 | 1.4895 |
| Our DFT code | r2scan+rvv10 | 500 | Cs12Al12Sn12As24 | 30.887 | 3 | −263874.33173 | 6.6598 8.0770 | −0.092 | 1.6208 |
| Our DFT code | r2scan+rvv10 | 500 | Cs12Al12Sn12As24 | 30.887 | 3 | −263874.06939 | 6.8217 8.0869 | 0.007 | 2.1456 |
